# Phonons of F1-8 in DFT: Cs3MgZnNiF9

Calculated with VASP (r²SCAN+rVV10) and phonopy.

## The displacements

| Run | Atom | Displacement (Å) | Energy above the undisplaced cell (meV) | Restoring force over displacement (eV/Å²) | Electronic steps |
| --- | --- | --- | --- | --- | --- |
| 1 | F 1 | −0.0046 0.0000 0.0195 | 2.19 | 4.277 | 32 |
| 2 | F 1 | 0.0128 0.0154 −0.0000 | 1.93 | 2.785 | 34 |
| 3 | F 1 | −0.0128 0.0154 0.0000 | 3.27 | 9.717 | 31 |
| 4 | F 4 | 0.0128 0.0154 −0.0000 | 1.99 | 2.969 | 34 |
| 5 | F 4 | −0.0046 0.0000 0.0195 | 1.30 | 7.595 | 32 |
| 6 | F 10 | −0.0046 0.0000 0.0195 | 2.34 | 4.953 | 27 |
| 7 | F 10 | 0.0128 0.0154 −0.0000 | 2.81 | 7.343 | 31 |
| 8 | F 10 | −0.0128 0.0154 0.0000 | 2.77 | 7.134 | 29 |
| 9 | F 13 | 0.0128 0.0154 −0.0000 | 2.33 | 4.567 | 30 |
| 10 | F 13 | −0.0046 0.0000 0.0195 | 1.58 | 8.510 | 34 |
| 11 | F 19 | −0.0046 0.0000 0.0195 | 2.38 | 4.625 | 30 |
| 12 | F 19 | 0.0128 0.0154 −0.0000 | 2.76 | 6.712 | 35 |
| 13 | F 19 | −0.0128 0.0154 0.0000 | 2.65 | 5.978 | 22 |
| 14 | F 31 | 0.0128 0.0154 −0.0000 | 2.15 | 3.657 | 32 |
| 15 | F 31 | −0.0046 0.0000 0.0195 | 1.35 | 7.843 | 30 |
| 16 | F 43 | 0.0128 0.0154 −0.0000 | 2.32 | 4.881 | 29 |
| 17 | F 43 | −0.0046 0.0000 0.0195 | 1.57 | 8.594 | 36 |
| 18 | Mg 55 | 0.0128 0.0154 −0.0000 | 3.73 | 11.451 | 29 |
| 19 | Mg 55 | −0.0046 0.0000 0.0195 | 1.88 | 10.062 | 43 |
| 20 | Ni 61 | 0.0128 0.0154 −0.0000 | 4.88 | 16.588 | 32 |
| 21 | Ni 61 | −0.0046 0.0000 0.0195 | 2.42 | 13.323 | 30 |
| 22 | Zn 67 | 0.0128 0.0154 −0.0000 | 3.47 | 11.528 | 33 |
| 23 | Zn 67 | −0.0046 0.0000 0.0195 | 1.65 | 9.757 | 52 |
| 24 | Cs 73 | 0.0128 0.0154 −0.0000 | 2.13 | 3.523 | 29 |
| 25 | Cs 73 | −0.0046 0.0000 0.0195 | 0.67 | 4.338 | 31 |
| 26 | Cs 76 | 0.0128 0.0154 −0.0000 | 2.06 | 3.130 | 32 |
| 27 | Cs 76 | −0.0046 0.0000 0.0195 | 0.31 | 3.321 | 44 |
| 28 | Cs 82 | 0.0128 0.0154 −0.0000 | 2.07 | 3.242 | 31 |
| 29 | Cs 82 | −0.0046 0.0000 0.0195 | 0.47 | 3.521 | 29 |
| 30 | Cs 88 | 0.0128 0.0154 −0.0000 | 2.06 | 3.300 | 27 |
| 31 | Cs 88 | −0.0046 0.0000 0.0195 | 0.61 | 4.121 | 30 |
| 32 | F 1 | 0.0046 0.0000 −0.0195 | 2.32 | 4.353 | 40 |
| 33 | F 1 | −0.0128 −0.0154 0.0000 | 1.99 | 2.818 | 37 |
| 34 | F 1 | 0.0128 −0.0154 −0.0000 | 3.41 | 9.658 | 31 |
| 35 | F 10 | 0.0046 0.0000 −0.0195 | 2.52 | 4.882 | 45 |
| 36 | F 10 | −0.0128 −0.0154 0.0000 | 2.90 | 6.943 | 30 |
| 37 | F 10 | 0.0128 −0.0154 −0.0000 | 2.80 | 6.644 | 29 |
| 38 | F 13 | −0.0128 −0.0154 0.0000 | 2.17 | 4.531 | 42 |
| 39 | F 13 | 0.0046 0.0000 −0.0195 | 1.48 | 8.836 | 35 |
| 40 | F 19 | 0.0046 0.0000 −0.0195 | 2.30 | 4.583 | 26 |
| 41 | F 19 | −0.0128 −0.0154 0.0000 | 2.79 | 7.029 | 29 |
| 42 | F 19 | 0.0128 −0.0154 −0.0000 | 2.59 | 6.285 | 30 |
| 43 | F 43 | −0.0128 −0.0154 0.0000 | 2.41 | 4.890 | 28 |
| 44 | F 43 | 0.0046 0.0000 −0.0195 | 1.57 | 9.148 | 36 |
| 45 | Mg 55 | −0.0128 −0.0154 0.0000 | 3.66 | 11.482 | 31 |
| 46 | Mg 55 | 0.0046 0.0000 −0.0195 | 1.82 | 10.256 | 30 |
| 47 | Ni 61 | −0.0128 −0.0154 0.0000 | 4.82 | 17.398 | 31 |
| 48 | Ni 61 | 0.0046 0.0000 −0.0195 | 2.66 | 13.760 | 31 |
| 49 | Zn 67 | −0.0128 −0.0154 0.0000 | 3.54 | 9.320 | 26 |
| 50 | Zn 67 | 0.0046 0.0000 −0.0195 | 2.03 | 10.169 | 36 |
| 51 | Cs 76 | −0.0128 −0.0154 0.0000 | 1.92 | 3.138 | 47 |
| 52 | Cs 76 | 0.0046 0.0000 −0.0195 | 0.49 | 3.415 | 38 |
| 53 | Cs 82 | −0.0128 −0.0154 0.0000 | 2.04 | 3.257 | 29 |
| 54 | Cs 82 | 0.0046 0.0000 −0.0195 | 0.53 | 3.554 | 28 |
| 55 | F 4 | −0.0128 −0.0154 0.0000 | 1.99 | 2.983 | 33 |
| 56 | F 4 | 0.0046 0.0000 −0.0195 | 1.30 | 7.573 | 29 |
| 57 | F 31 | −0.0128 −0.0154 0.0000 | 2.14 | 3.637 | 28 |
| 58 | F 31 | 0.0046 0.0000 −0.0195 | 1.29 | 7.841 | 38 |
| 59 | Cs 73 | −0.0128 −0.0154 0.0000 | 2.13 | 3.526 | 30 |
| 60 | Cs 73 | 0.0046 0.0000 −0.0195 | 0.66 | 4.334 | 35 |
| 61 | Cs 88 | −0.0128 −0.0154 0.0000 | 2.06 | 3.290 | 29 |
| 62 | Cs 88 | 0.0046 0.0000 −0.0195 | 0.62 | 4.124 | 32 |

## The run that the report quotes

```
DAV:  25    -0.104518916971E+04    0.89498E-04   -0.71104E-04  3560   0.150E-01    0.505E-02
DAV:  26    -0.104518917335E+04   -0.36389E-05   -0.11849E-04  3336   0.911E-02    0.269E-02
DAV:  27    -0.104518916419E+04    0.91608E-05   -0.14871E-05  1984   0.783E-02    0.309E-02
DAV:  28    -0.104518916129E+04    0.28957E-05   -0.46429E-06  1592   0.555E-02    0.263E-02
DAV:  29    -0.104518916125E+04    0.42797E-07   -0.33846E-05  2344   0.416E-02    0.151E-02
DAV:  30    -0.104518916831E+04   -0.70594E-05   -0.15048E-05  1808   0.380E-02    0.113E-02
DAV:  31    -0.104518916802E+04    0.28808E-06   -0.29789E-06  1456   0.229E-02
   1 F= -.10451892E+04 E0= -.10451892E+04  d E =-.862575E-21  mag=    12.0001
```

```
  FREE ENERGIE OF THE ION-ELECTRON SYSTEM (eV)
  ---------------------------------------------------
  free  energy   TOTEN  =     -1045.18916802 eV

  energy  without entropy=    -1045.18916802  energy(sigma->0) =    -1045.18916802
 POSITION                                       TOTAL-FORCE (eV/Angst)
 -----------------------------------------------------------------------------------
     -1.83158      7.60257      7.68345         0.002073     -0.000763      0.001448
     -1.83158      1.49801      7.68345         0.002171     -0.000693      0.001512
     -1.83158     13.70714      7.68345         0.001398     -0.001258      0.000864
      0.00000      9.15685      0.00000         0.002426     -0.002918      0.005327
     -0.00000      3.05228     -0.00000         0.001392      0.001631     -0.000762
     -0.00000     15.26142     -0.00000        -0.000879     -0.000829     -0.000531
     -1.83158     10.71113      7.68345         0.001126     -0.000234      0.000534
     -1.83158      4.60656      7.68345         0.002287      0.002690      0.001498
     -1.83158     16.81570      7.68345         0.001263     -0.000144      0.000623
      0.82797     10.91067      6.66385        -0.000187      0.001271      0.002141
      0.82797      4.80610      6.66385         0.001951      0.004066      0.002028
     -6.75623      7.85839      6.66751         0.001873      0.002592      0.003137
      1.55986      9.15685      3.75582        -0.046105     -0.017550      0.027733
      1.55986      3.05228      3.75582         0.003097      0.002247      0.000757
      1.55986     15.26141      3.75582         0.001445      0.000435      0.000605
      0.82797      7.40303      6.66385         0.000511     -0.002752      0.000882
     -6.75623     10.45532      6.66751         0.002163     -0.002732      0.003433
      0.82797     13.50760      6.66385         0.000384     -0.002411      0.002796
      3.04571      7.42039      8.74563        -0.004043     -0.001191     -0.001719
     -4.53849     10.47267      8.74929        -0.002179      0.000282     -0.000615
     -4.53849      4.36811      8.74929        -0.002027      0.001975     -0.001701
     -4.01348     15.26142      6.52715        -0.002876     -0.000674     -0.001866
     -4.01348      9.15685      6.52715        -0.000350     -0.000080     -0.000191
     -4.01348      3.05229      6.52715        -0.001980      0.000573      0.001303
      4.30260      7.85838      3.61547        -0.011481     -0.029370      0.006417
     -3.28160     10.91067      3.61913        -0.000422      0.002565     -0.002771
     -3.28160      4.80610      3.61913        -0.000900      0.005695     -0.002364
     -0.62205     16.81570      2.59953        -0.000237     -0.003098     -0.000408
     -0.62205     10.71113      2.59953        -0.000283     -0.003602     -0.000810
     -0.62205      4.60656      2.59953        -0.000264      0.004654     -0.000738
     -1.22681      6.10457      5.14149         0.001462      0.001790     -0.000716
     -1.22681      0.00000      5.14149         0.002624     -0.003245      0.003743
     -1.22681     12.20913      5.14149        -0.000901     -0.000993     -0.000350
     -0.62205     13.70714      2.59953        -0.003387     -0.001853     -0.000967
     -0.62205      7.60257      2.59953         0.005658      0.003233     -0.002334
     -0.62205      1.49801      2.59953         0.005857      0.002560     -0.001939
      2.08486      7.84103      1.53368        -0.047618     -0.072622     -0.039657
     -5.49934     10.89331      1.53735         0.004757      0.000220      0.001125
      2.08486     13.94559      1.53368         0.001598      0.000563      0.000959
     -3.28160     13.50760      3.61913        -0.002432     -0.001808     -0.002898
     -3.28160      7.40303      3.61913         0.000626     -0.001554     -0.002588
      4.30260     10.45532      3.61547        -0.048895     -0.061642     -0.034349
      0.30137      6.10456      8.84750         0.002714      0.000516      0.000312
     -7.28283      9.15685      8.85116         0.004727     -0.000011     -0.001055
      0.30137     12.20913      8.84750         0.002269     -0.000532     -0.002280
      2.08486     10.47267      1.53368        -0.009317     -0.030818      0.009718
      2.08486      4.36811      1.53368         0.003148      0.004199      0.001157
     -5.49934      7.42039      1.53735         0.003299      0.001029      0.000863
      4.82920      9.15685      1.43181        -0.050780     -0.018827      0.022371
     -2.75500     12.20914      1.43548        -0.003586      0.000107      0.001368
     -2.75500      6.10457      1.43548        -0.001817      0.002296      0.001128
     -4.53849     13.94559      8.74929        -0.003476     -0.000832     -0.000830
     -4.53849      7.84103      8.74929        -0.001299     -0.000722     -0.000293
      3.04571     10.89331      8.74563        -0.002945     -0.000752     -0.002729
     -0.66398      6.10457      7.06133        -0.004854     -0.002045     -0.002039
     -8.24818      9.15685      7.06499        -0.005072      0.000577     -0.003773
     -0.66398     12.20913      7.06133        -0.002021      0.001172     -0.001067
      5.79455      9.15685      3.21798        -0.039878      0.022903     -0.013384
     -1.78965     12.20913      3.22165         0.003845      0.001613      0.002279
     -1.78965      6.10457      3.22165        -0.001943     -0.005443      0.002232
      3.16961      9.14145      2.57334         0.279848      0.214066      0.031688
     -4.40183     12.20913      2.57700        -0.007815     -0.002197      0.003503
     -4.40183      6.10457      2.57700        -0.007203     -0.002024      0.003323
      1.94820      6.10457      7.70598         0.008494     -0.000312     -0.002531
     -5.63600      9.15685      7.70965         0.003924     -0.000641     -0.004790
      1.94820     12.20913      7.70598         0.008912      0.000167     -0.002924
     -2.98087     15.26142      8.31783         0.018520      0.001263      0.010857
     -2.98087      9.15685      8.31783         0.015224      0.000577      0.007378
     -2.98087      3.05228      8.31783         0.015590     -0.001964      0.009495
      0.52724      9.15685      1.96515        -0.059885      0.024662     -0.024798
      0.52724      3.05228      1.96515        -0.022904     -0.005770     -0.009605
      0.52724     15.26142      1.96515        -0.016731      0.001342     -0.009540
     -1.22681      9.15685      5.14149        -0.003009      0.000630      0.002031
     -1.22681      3.05228      5.14149        -0.004399     -0.004235     -0.003162
     -1.22681     15.26142      5.14149         0.001291      0.000787      0.000060
      4.57514      6.10457      1.08230         0.003921     -0.001580     -0.002200
     -3.00906      9.15685      1.08597        -0.005482     -0.000340     -0.000072
      4.57514     12.20914      1.08230        -0.006020     -0.012054      0.008340
      0.55543      9.15685      9.19701         0.008082      0.004562     -0.001240
     -7.02877     12.20913      9.20067         0.002401     -0.001197     -0.000982
     -7.02877      6.10456      9.20067         0.003128     -0.000698      0.000068
      3.32268      9.15685      6.23486         0.003153      0.004683     -0.000975
     -4.26152     12.20914      6.23852        -0.002064     -0.000682      0.000223
     -4.26152      6.10457      6.23852        -0.002379     -0.001365     -0.000736
      1.80789      6.10456      4.04446        -0.001202     -0.012375      0.007949
     -5.77631      9.15685      4.04812        -0.000222     -0.000298     -0.000434
      1.80789     12.20913      4.04446         0.009201     -0.001865     -0.002562
     -0.00000      6.10457      0.00000        -0.004121     -0.004346     -0.003078
      0.00000      0.00000      0.00000        -0.003177      0.000657      0.002066
      0.00000     12.20913     -0.00000         0.001218      0.001094      0.000076
 -----------------------------------------------------------------------------------
    total drift:                                0.010917      0.005530      0.002905
```

## Frequencies at the wave vectors that the supercell holds, in THz

(−0.333, −0.333, 0.000): 1.68 1.72 1.74 1.86 1.88 1.98 2.03 2.04 2.10 2.15 2.29 2.40 2.42 2.45 2.51 2.54 2.57 2.83 2.83 3.32 3.41 3.44 3.46 3.57 3.60 3.79 3.88 4.12 4.29 4.43 4.64 4.68 4.85 4.98 5.06 5.22 5.22 5.24 5.47 5.63 5.75 5.95 6.08 6.30 6.53 6.55 6.75 6.93 7.04 7.04 7.14 7.23 7.48 7.62 7.70 7.96 7.98 8.20 8.29 8.54 8.60 8.67 8.88 9.13 9.29 9.35 9.48 9.61 9.92 10.07 10.31 10.45 10.76 10.87 11.31 11.65 11.86 11.94 12.09 12.20 12.67 12.69 12.97 13.10 13.26 13.31 13.64 13.82 13.91 14.18

Further known sources of error: the phonons' missing dipole–dipole term.
